# A swap for MgZn2OF4: Mg5Zn4O2F14

Its self-consistent runs, the preliminary ones and those for corrections included. Energies and band edges depend on the cutoff and k-points, and different programs and functionals share no zero. A gap that is reported also takes in k-points off these meshes
| Program | Functional | Cutoff (eV) | Cell | Å³/atom | k-points | Energy (eV) | Band edges on its mesh (eV) | Pressure (GPa) | Largest force (eV/Å) |
| --- | --- | --- | --- | --- | --- | --- | --- | --- | --- |
| Our DFT code | r2scan+rvv10 | 500 | Mg2Zn4O2F8 | 11.099 | 18 | −24778.53019 | 5.3519 7.8957 | 0.044 | 0.0909 |
| Our DFT code | r2scan+rvv10 | 500 | Mg2Zn4O2F8 | 11.107 | 18 | −24778.53264 | 5.3713 7.9235 | 0.006 | 0.0035 |
| Our DFT code | r2scan+rvv10 | 500 | Mg2Zn4O2F8 | 11.107 | 55 | −24778.53261 | 5.3712 7.9235 | 0.006 | 0.0034 |
| Our DFT code | r2scan+rvv10 | 500 | Zn32Mg16O16F64 | 11.107 | 4 | −198228.07796 | 5.3843 7.9454 | 0.014 | 0.0082 |
| Our DFT code | r2scan+rvv10 (spin) | 500 | Zn32Mg16O16F64 | 11.107 | 4 | −198228.07796 | 5.3843 7.9454 | 0.014 | 0.0082 |
| Our DFT code | r2scan+rvv10 | 500 | Zn32Mg16O16F64 | 11.107 | 4 | −198228.07493 | 5.3847 7.9459 | 0.016 | 0.0077 |
| Our DFT code | r2scan+rvv10 (spin) | 500 | Zn32Mg16O16F64 | 11.107 | 4 | −198228.07493 | 5.3847 7.9459 | 0.016 | 0.0078 |
| Our DFT code | r2scan+rvv10 | 500 | Zn32Mg16O16F64 | 11.107 | 4 | −198227.18523 | 5.3302 7.9750 | 0.115 | 0.0124 |
| Our DFT code | r2scan+rvv10 (spin) | 500 | Zn32Mg16O16F64 | 11.107 | 4 | −198227.18523 | 5.3302 7.9749 | 0.115 | 0.0124 |
| Our DFT code | r2scan+rvv10 (spin) | 500 | Zn32Mg16O16F64 | 11.107 | 4 | −198227.18523 | 5.3302 7.9750 | 0.115 | 0.0124 |
| Our DFT code | r2scan+rvv10 | 500 | Mg2Zn4O2F8 | 11.107 | 38 | −24778.53255 | 5.3713 7.9235 | 0.006 | 0.0034 |
| Our DFT code | r2scan+rvv10 | 500 | Mg2Zn4O2F8 | 11.107 | 18 | −24778.53264 | 5.3713 7.9235 |  |  |
| Our DFT code | r2scan+rvv10 | 500 | Mg2Zn4O2F8 | 11.107 | 22 | −24778.53244 | 5.3717 7.9236 | 0.006 | 0.0035 |
| Our DFT code | r2scan+rvv10 | 500 | Zn32Mg16O16F64 | 11.107 | 10 | −198228.07874 | 5.3839 7.9452 | 0.015 | 0.0084 |
| Our DFT code | r2scan+rvv10 | 500 | Zn32Mg16O16F64 | 11.107 | 10 | −198228.07571 | 5.3843 7.9457 | 0.017 | 0.0079 |
| Our DFT code | r2scan+rvv10 | 500 | Mg16Zn32O16F64 | 11.107 | 4 | −198228.25926 | 5.3666 7.9184 | 0.001 | 0.0100 |
